# Thermal expansion and heat capacity: In3Ag3N4O16, polymorph S5

The nominal charges in In3Ag3N4O16 are In +3, Ag +1, N +5 and O -2.

Thermal expansion and heat capacity of polymorph S5, from harmonic phonons in the learned potential
| At 300 K | Value | Error bar | The bar covers |
| --- | --- | --- | --- |
| Volume expansion, first order (10⁻⁶/K) | 25.8 | ±30.9 | supercell, mesh and strain |
| Grüneisen parameter, αBV/Cv | 0.45 | ±0.53 | supercell, mesh and strain |
| Cp (J/(K mol of atoms)) | 17.45 | ±0.15 | supercell, mesh and strain; the expansion's bar |
| Vibrational entropy (J/(K mol of atoms)) | 24.79 | ±0.02 | supercell, mesh and strain |
| Static bulk modulus (GPa) | 38.4 | ±0.1 | supercell, mesh and strain |
| Cp (J/(g K)) | 0.463 | ±0.004 | supercell, mesh and strain; the expansion's bar |
| Debye temperature of the hot limit, from the mean square frequency (K) | 1179 | not calculated | nothing |

Linear expansion of S5 at 300 K, to first order (10⁻⁶/K)
| Run | Along a | Along b | Along c | Least principal value | Middle | Greatest |
| --- | --- | --- | --- | --- | --- | --- |
| Main | 32.4 | 10.4 | −20.3 | −63.2 | 10.4 | 78.6 |
| Repeated with other settings | −3.7 | 8.3 | 13.8 | −18.4 | 4.3 | 70.8 |

Against temperature
| T (K) | Volume expansion, first order (10⁻⁶/K) | Volume expansion, quasi-harmonic over volume (10⁻⁶/K) | Cp, first order (J/(g K)) | Bulk modulus, quasi-harmonic over volume (GPa) |
| --- | --- | --- | --- | --- |
| 100 | 12.7 | none | 0.277 | none |
| 200 | 22.2 | none | 0.390 | none |
| 300 | 25.8 | none | 0.463 | none |
| 400 | 27.5 | none | 0.517 | none |

Sources of the error bar on the first-order volume expansion of S5, added in quadrature
| Source | Arithmetic | Change (10⁻⁶/K) |
| --- | --- | --- |
| supercell, mesh and strain | 56.68 − 25.78 | 30.90 |

Limits and warnings
No bar covers anharmonicity beyond the quasi-harmonic level or the functional's error. Over all directions, the two runs' linear expansions of S5 differ by up to 100.6 × 10⁻⁶/K, or 71% of the range of the main run's principal values, so the anisotropy isn't resolved.
For S5 the route over volume gave too little to compare with, so the expansion's bar lacks the two theories' difference, which may be its largest part.
For these phonons DFT's structure of S5 was relaxed afresh in the learned potential, which changed it by 1.0% in volume and up to 0.39 Å in an atom's place. The phonons are those of the result, which can differ from the search's structure too.
With the force constants interpolated between the supercell's own wave vectors, S5 has imaginary modes down to 0.73i THz, which are left out of any sum that meets them. At q = (1/2, 1/2, 1/2) in the conventional cell's reciprocal axes, interpolation gives 0.73i THz, and a supercell that holds that wave vector gives 0.69i THz. So the structure may distort when cold, and values that hang on the lowest modes are unsure.
In S5 47% of the rms force at 300 K isn't harmonic, so its values at that temperature and above are rough.
For Ag in S5 44% of the rms force isn't harmonic at 100 K, so that element's motion is rough from there.
No separate long-range electric term is added to the phonons, so the splitting of longitudinal from transverse optical modes is missing at Γ and rough near it.
Values above room temperature assume that the phase survives.

Wall time and hardware
The relaxation and the phonons at rest, under strain and at each volume, with their tests, in the learned potential, for S5 (52 atoms in the cell): 214 s on one H100 and 20 CPU cores, both shared with up to five other calculations.


